# A search for the first reaction for S1: Be3V3Cu2IO12

Its self-consistent runs, the preliminary ones and those for corrections included. Energies and band edges depend on the cutoff and k-points, and different programs and functionals share no zero
| Program | Functional | Cutoff (eV) | Cell | Å³/atom | k-points | Energy (eV) | Pressure (GPa) | Largest force (eV/Å) |
| --- | --- | --- | --- | --- | --- | --- | --- | --- |
| VASP | r2scan+rvv10 (spin) | 500 | Be2O2 | 6.847 | 24 | −32.26271 |  | 0.0221 |
| VASP | r2scan+rvv10 | 600 | Be2O2 | 6.851 | 21 | −32.26701 | −0.002 | 0.0005 |
| VASP | r2scan+rvv10 | 600 | Be2O2 | 6.851 | 64 | −32.26726 | −0.002 | 0.0002 |
| VASP | r2scan+rvv10 (spin) | 500 | Cu5I7 | 30.752 | 8 | −225.59330 |  | 0.0326 |
| VASP | r2scan+rvv10 | 600 | Cu5I7 | 29.377 | 11 | −225.70404 | 0.020 | 0.0040 |
| VASP | r2scan+rvv10 (spin) | 500 | Cu5I7 | 29.377 | 18 | −225.70570 |  | 0.0212 |
| VASP | r2scan+rvv10 | 500 | Cu5I7 | 29.377 | 18 | −225.70570 |  | 0.0212 |
| VASP | r2scan+rvv10 (spin) | 500 | Cu5I7 | 29.377 | 18 | −225.70570 |  | 0.0211 |
| VASP | r2scan+rvv10 (spin) | 500 | Cu5I7 | 29.377 | 26 | −225.70362 |  | 0.0224 |
| VASP | r2scan+rvv10 (spin) | 500 | Cu5I7 | 29.377 | 18 | −225.70570 |  | 0.0213 |
| VASP | r2scan+rvv10 | 600 | Cu5I7 | 29.377 | 50 | −225.67132 | −0.054 | 0.0171 |
| VASP | r2scan+rvv10 (spin) | 500 | V2Cu1O6 | 10.893 | 31 | −96.20524 |  | 0.5282 |
| VASP | r2scan+rvv10 (spin) | 600 | V2Cu1O6 | 10.672 | 31 | −96.25779 | 0.059 | 0.0121 |
| VASP | r2scan+rvv10 (spin) | 600 | V2Cu1O6 | 10.672 | 148 | −96.25689 | 0.232 | 0.0130 |
| VASP | r2scan+rvv10 | 500 | V2Cu1O6 | 10.672 | 58 | −95.91132 |  | 0.3568 |
| VASP | r2scan+rvv10 (spin) | 500 | V2Cu1O6 | 10.672 | 58 | −96.22369 |  | 0.0235 |
| VASP | r2scan+rvv10 (spin) | 500 | V4Cu2O12 | 10.672 | 30 | −192.45798 |  | 0.0434 |
| VASP | r2scan+rvv10 (spin) | 500 | V4Cu2O12 | 10.672 | 31 | −192.47181 |  | 0.0433 |
| VASP | r2scan+rvv10 (spin) | 500 | V2Cu1O6 | 10.672 | 61 | −96.22384 |  | 0.0229 |
| VASP | r2scan+rvv10 (spin) | 600 | V4Cu2O12 | 10.672 | 62 | −192.53384 | 0.183 | 0.0556 |
| VASP | r2scan+rvv10 | 600 | O1H2 | 650.000 | 1 | −15.06425 | −0.002 | 0.0013 |
| VASP | r2scan+rvv10 | 600 | O1H2 | 650.000 | 1 | −15.06426 | −0.002 | 0.0012 |
| VASP | r2scan+rvv10 (spin) | 500 | H24O12 | 7.553 | 6 | −189.25167 |  | 0.1471 |
| VASP | r2scan+rvv10 | 600 | H24O12 | 7.623 | 6 | −189.36414 | 0.038 | 0.0126 |
| VASP | r2scan+rvv10 | 600 | H24O12 | 7.623 | 16 | −189.36403 | −0.232 | 0.0126 |
| VASP | r2scan+rvv10 (spin) | 500 | H24O12 | 7.799 | 6 | −189.14530 |  | 0.1302 |
| VASP | r2scan+rvv10 | 600 | H24O12 | 7.701 | 6 | −189.29032 | 0.011 | 0.0062 |
| VASP | r2scan+rvv10 | 600 | H24O12 | 7.701 | 18 | −189.29003 | −0.193 | 0.0065 |
| VASP | r2scan+rvv10 (spin) | 500 | H8O4 | 6.227 | 12 | −63.04217 |  | 0.1829 |
| VASP | r2scan+rvv10 | 600 | H8O4 | 6.065 | 12 | −63.09342 | 0.128 | 0.0228 |
| VASP | r2scan+rvv10 | 600 | H8O4 | 6.065 | 40 | −63.09322 | −0.156 | 0.0229 |
| VASP | r2scan+rvv10 (spin) | 500 | Be4H8O8 | 7.324 | 12 | −127.72411 |  | 0.1420 |
| VASP | r2scan+rvv10 | 600 | Be4H8O8 | 7.146 | 10 | −127.80450 | −0.065 | 0.0248 |
| VASP | r2scan+rvv10 | 600 | Be4H8O8 | 7.146 | 36 | −127.80444 | −0.194 | 0.0248 |
| VASP | r2scan+rvv10 (spin) | 500 | Cu2I3 | 31.712 | 12 | −95.08867 |  | 0.0472 |
| VASP | r2scan+rvv10 | 600 | Cu2I3 | 29.977 | 15 | −95.14083 | −0.052 | 0.0041 |
| VASP | r2scan+rvv10 (spin) | 500 | Cu2I3 | 29.977 | 26 | −95.10601 |  | 0.0179 |
| VASP | r2scan+rvv10 | 500 | Cu2I3 | 29.977 | 26 | −95.10600 |  | 0.0178 |
| VASP | r2scan+rvv10 (spin) | 500 | Cu2I3 | 29.977 | 26 | −95.10600 |  | 0.0184 |
| VASP | r2scan+rvv10 (spin) | 500 | Cu4I6 | 29.977 | 24 | −190.24060 |  | 0.0229 |
| VASP | r2scan+rvv10 | 500 | Cu2I3 | 29.977 | 30 | −95.12100 |  | 0.0207 |
| VASP | r2scan+rvv10 | 600 | Cu2I3 | 29.977 | 65 | −95.11472 | 0.001 | 0.0190 |
| VASP | r2scan+rvv10 (spin) | 500 | Cu1I2 | 33.893 | 21 | −59.61699 |  | 0.0734 |
| VASP | r2scan+rvv10 (spin) | 600 | Cu1I2 | 31.165 | 31 | −59.65870 | −0.013 | 0.0026 |
| VASP | r2scan+rvv10 (spin) | 600 | Cu1I2 | 31.044 | 31 | −59.65868 | 0.033 | 0.0037 |
| VASP | r2scan+rvv10 (spin) | 500 | Cu1I2 | 31.165 | 46 | −59.66244 |  | 0.0100 |
| VASP | r2scan+rvv10 | 500 | Cu1I2 | 31.165 | 46 | −59.66244 |  | 0.0104 |
| VASP | r2scan+rvv10 (spin) | 500 | Cu2I4 | 31.165 | 37 | −119.32678 |  | 0.0097 |
| VASP | r2scan+rvv10 (spin) | 500 | Cu2I4 | 31.165 | 28 | −119.32327 |  | 0.0094 |
| VASP | r2scan+rvv10 | 600 | Cu1I2 | 31.165 | 314 | −59.65848 | −0.044 | 0.0084 |
